# A pull to the peak of the stress for S1: Ag4B2OF8

Its self-consistent runs, the preliminary ones and those for corrections included. Energies and band edges depend on the cutoff and k-points, and different programs and functionals share no zero. A gap that is reported also takes in k-points off these meshes
| Program | Functional | Cutoff (eV) | Cell | Å³/atom | k-points | Energy (eV) | Band edges on its mesh (eV) | Pressure (GPa) | Largest force (eV/Å) |
| --- | --- | --- | --- | --- | --- | --- | --- | --- | --- |
| Our DFT code | r2scan+rvv10 | 500 | Ag8B4O2F16 | 12.478 | 12 | −75539.56317 | 7.0458 8.5397 | −0.001 | 0.0003 |
| Our DFT code | r2scan+rvv10 | 500 | Ag8B4O2F16 | 12.478 | 38 | −75539.56318 | 7.0315 8.5397 | −0.001 | 0.0002 |
| Our DFT code | r2scan+rvv10 | 500 | Ag8B4O2F16 | 12.532 | 17 | −75539.56001 | 6.9749 8.4793 | −0.206 | 0.0013 |
| Our DFT code | r2scan+rvv10 | 500 | Ag8B4O2F16 | 12.671 | 17 | −75539.54742 | 6.8098 8.3049 | −0.778 | 0.0010 |
| Our DFT code | r2scan+rvv10 | 500 | Ag8B4O2F16 | 12.643 | 17 | −75539.54996 | 6.8439 8.3378 | −0.701 | 0.0011 |
| Our DFT code | r2scan+rvv10 | 500 | Ag8B4O2F16 | 12.532 | 17 | −75539.55591 | 6.9726 8.4755 | −0.224 | 0.0009 |
| Our DFT code | r2scan+rvv10 | 500 | Ag8B4O2F16 | 12.501 | 17 | −75539.56043 | 7.0125 8.5190 | −0.073 | 0.0005 |
| Our DFT code | r2scan+rvv10 | 500 | Ag8B4O2F16 | 12.502 | 17 | −75539.56044 | 7.0108 8.5172 | −0.079 | 0.0017 |
| Our DFT code | r2scan+rvv10 | 500 | Ag8B4O2F16 | 12.564 | 17 | −75539.52097 | 6.9657 8.4622 | −0.205 | 0.0011 |
| Our DFT code | r2scan+rvv10 | 500 | Ag8B4O2F16 | 12.584 | 17 | −75539.52128 | 6.9420 8.4377 | −0.286 | 0.0008 |
| Our DFT code | r2scan+rvv10 | 500 | Ag8B4O2F16 | 12.587 | 17 | −75539.52130 | 6.9387 8.4341 | −0.299 | 0.0013 |
| Our DFT code | r2scan+rvv10 | 500 | Ag8B4O2F16 | 12.679 | 17 | −75539.40867 | 6.8725 8.3427 | −0.374 | 0.0011 |
| Our DFT code | r2scan+rvv10 | 500 | Ag8B4O2F16 | 12.714 | 17 | −75539.40965 | 6.8310 8.3015 | −0.506 | 0.0010 |
| Our DFT code | r2scan+rvv10 | 500 | Ag8B4O2F16 | 12.719 | 17 | −75539.40964 | 6.8253 8.2959 | −0.522 | 0.0011 |
| Our DFT code | r2scan+rvv10 | 500 | Ag8B4O2F16 | 12.829 | 17 | −75539.25217 | 6.7325 8.1705 | −0.565 | 0.0009 |
| Our DFT code | r2scan+rvv10 | 500 | Ag8B4O2F16 | 12.861 | 17 | −75539.25301 | 6.6960 8.1365 | −0.655 | 0.0018 |
| Our DFT code | r2scan+rvv10 | 500 | Ag8B4O2F16 | 12.865 | 17 | −75539.25304 | 6.6915 8.1322 | −0.667 | 0.0011 |
| Our DFT code | r2scan+rvv10 | 500 | Ag8B4O2F16 | 12.992 | 17 | −75539.07079 | 6.5658 7.9736 | −0.738 | 0.0018 |
| Our DFT code | r2scan+rvv10 | 500 | Ag8B4O2F16 | 13.005 | 17 | −75539.07095 | 6.5499 7.9622 | −0.755 | 0.0010 |
| Our DFT code | r2scan+rvv10 | 500 | Ag8B4O2F16 | 13.127 | 17 | −75538.87326 | 6.4033 7.7823 | −0.923 | 0.0020 |
| Our DFT code | r2scan+rvv10 | 500 | Ag8B4O2F16 | 13.105 | 17 | −75538.87352 | 6.4271 7.8074 | −0.844 | 0.0012 |
| Our DFT code | r2scan+rvv10 | 500 | Ag8B4O2F16 | 13.097 | 17 | −75538.87366 | 6.4357 7.8166 | −0.817 | 0.0018 |
| Our DFT code | r2scan+rvv10 | 500 | Ag8B4O2F16 | 13.168 | 17 | −75538.67124 | 6.2955 7.6425 | −1.144 | 0.0009 |
| Our DFT code | r2scan+rvv10 | 500 | Ag8B4O2F16 | 13.099 | 17 | −75538.67414 | 6.3651 7.7133 | −0.935 | 0.0005 |
| Our DFT code | r2scan+rvv10 | 500 | Ag8B4O2F16 | 13.062 | 17 | −75538.67461 | 6.4023 7.7518 | −0.817 | 0.0009 |
| Our DFT code | r2scan+rvv10 | 500 | Ag8B4O2F16 | 12.999 | 17 | −75538.47808 | 6.3486 7.6803 | −1.029 | 0.0011 |
| Our DFT code | r2scan+rvv10 | 500 | Ag8B4O2F16 | 13.013 | 17 | −75538.47711 | 6.3659 7.6915 | −0.877 | 0.0003 |
| Our DFT code | r2scan+rvv10 | 500 | Ag8B4O2F16 | 12.987 | 17 | −75538.48050 | 6.3779 7.7073 | −0.896 | 0.0008 |
| Our DFT code | r2scan+rvv10 | 500 | Ag8B4O2F16 | 12.972 | 17 | −75538.48064 | 6.3904 7.7196 | −0.871 | 0.0020 |
| Our DFT code | r2scan+rvv10 | 500 | Ag8B4O2F16 | 12.858 | 17 | −75538.26581 | 6.3611 7.7349 | −0.757 | 0.0011 |
| Our DFT code | r2scan+rvv10 | 500 | Ag8B4O2F16 | 12.946 | 17 | −75538.26811 | 6.2714 7.6446 | −1.040 | 0.0012 |
| Our DFT code | r2scan+rvv10 | 500 | Ag8B4O2F16 | 12.899 | 17 | −75538.03577 | 6.1897 7.6218 | −0.991 | 0.0068 |
| Our DFT code | r2scan+rvv10 | 500 | Ag8B4O2F16 | 12.945 | 17 | −75538.03779 | 6.1431 7.5719 | −1.109 | 0.0022 |
| Our DFT code | r2scan+rvv10 | 500 | Ag8B4O2F16 | 13.000 | 17 | −75538.03915 | 6.0852 7.5212 | −1.171 | 0.0092 |
| Our DFT code | r2scan+rvv10 | 500 | Ag8B4O2F16 | 12.968 | 17 | −75538.03946 | 6.1205 7.5528 | −1.097 | 0.0085 |
| Our DFT code | r2scan+rvv10 | 500 | Ag8B4O2F16 | 12.971 | 17 | −75537.81110 | 6.1250 7.5087 | −0.815 | 0.0055 |
| Our DFT code | r2scan+rvv10 | 500 | Ag8B4O2F16 | 13.085 | 17 | −75537.81522 | 6.0023 7.3955 | −1.116 | 0.0053 |
| Our DFT code | r2scan+rvv10 | 500 | Ag8B4O2F16 | 13.100 | 17 | −75537.81710 | 5.9899 7.3795 | −1.073 | 0.0031 |
| Our DFT code | r2scan+rvv10 | 500 | Ag8B4O2F16 | 13.097 | 17 | −75537.81727 | 5.9945 7.3852 | −1.044 | 0.0035 |
| Our DFT code | r2scan+rvv10 | 500 | Ag8B4O2F16 | 12.960 | 17 | −75538.15455 | 6.1670 7.5924 | −1.105 | 0.0039 |
| Our DFT code | r2scan+rvv10 | 500 | Ag8B4O2F16 | 12.945 | 17 | −75538.15462 | 6.1805 7.6049 | −1.073 | 0.0024 |
| Our DFT code | r2scan+rvv10 | 500 | Ag8B4O2F16 | 13.035 | 17 | −75537.92646 | 6.0519 7.4623 | −1.113 | 0.0042 |
| Our DFT code | r2scan+rvv10 | 500 | Ag8B4O2F16 | 13.022 | 17 | −75537.92681 | 6.0668 7.4738 | −1.056 | 0.0082 |
